# Charges and bonding: MgAlAt5, polymorph S4

Calculated with VASP (r²SCAN+rVV10, r²SCAN and HSE06).

The nominal charges in MgAlAt5 are Mg +2, Al +3 and At -1.

Charges and bonding of MgAlAt5 in polymorph S4
Structure: S4 (P1), 28 atoms
Method: Bader basins of the density in r²SCAN with rVV10, by critic2

Bader charges (e) and basin volumes (Å³), as each element's mean (± is the change with lighter settings and to HSE06, and at least 0.01)
Mg: +1.60 ± 0.02, nominal charge +2, volume 7.3
Al: +1.96 ± 0.02, nominal charge +3, volume 9.0
At: -0.71 ± 0.01, nominal charge -1, volume 54.5, sites from -0.80 to -0.64
Nominal charges are assumed with the formula, for every polymorph alike, and need not be this structure's oxidation states

Hirshfeld charges (e), as each element's mean
Mg +0.19, Al +0.15, At -0.07

Least density on the line between neighbours (e/Å³), as a mean, with their mean distance and the ELF there
Al–At: 0.33 at 2.68 Å, ELF 0.83
Mg–At: 0.13 at 3.03 Å, ELF 0.68
Only the outer shell of Mg and Al counts in this ELF, which raises it beside those elements even where a bond is ionic. A high value there doesn't show covalent bonding.

Range of the smooth density's electrostatic energy at the nuclei, among each element's sites (eV; not core levels: no exchange, correlation or one-centre terms)
Mg 0.03, Al 0.01, At 1.21

Wall time and hardware
Rough PBE steps, only to start the orbitals (for the charges), in VASP at 600 eV, 28 atoms of S4 (P1), 4 k-points, 208 bands: 301 s on 16 CPU cores (AMD EPYC)
r²SCAN+rVV10, self-consistent (for the charges), in VASP at 600 eV, 28 atoms of S4 (P1), 4 k-points, 208 bands: 466 s on 16 CPU cores (AMD EPYC)
r²SCAN+rVV10, ELF of converged orbitals (for the charges), in VASP at 600 eV, 28 atoms of S4 (P1), 4 k-points, 208 bands: 19 s on 16 CPU cores (AMD EPYC)
Rough PBE steps, only to start the orbitals (for the charges' error bars), in VASP at 500 eV, 28 atoms of S4 (P1), 4 k-points, 206 bands: 171 s on 16 CPU cores (AMD EPYC)
r²SCAN, self-consistent (for the charges' error bars), in VASP at 500 eV, 28 atoms of S4 (P1), 4 k-points, 206 bands: 244 s on 16 CPU cores (AMD EPYC)
HSE06, self-consistent from converged r²SCAN orbitals (for the charges' error bars), in VASP at 500 eV, 28 atoms of S4 (P1), 4 k-points, 200 bands: 2989 s on 16 CPU cores (AMD EPYC)
Bader basins in critic2, 28 atoms of S4 (P1), grid 128×150×320: 27.7 s with 16 CPU threads (AMD EPYC)
Hirshfeld charges in critic2, 28 atoms of S4 (P1), grid 128×150×320: 30.7 s with 16 CPU threads (AMD EPYC)
